# A search for the first reaction for S1: Ta4Se3O19

Its self-consistent runs, the preliminary ones and those for corrections included. Energies and band edges depend on the cutoff and k-points, and different programs and functionals share no zero
| Program | Functional | Cutoff (eV) | Cell | Å³/atom | k-points | Energy (eV) | Pressure (GPa) | Largest force (eV/Å) |
| --- | --- | --- | --- | --- | --- | --- | --- | --- |
| VASP | r2scan+rvv10 (spin) | 500 | O8 | 12.975 | 12 | −45.84282 |  | 0.6843 |
| VASP | r2scan+rvv10 (spin) | 600 | O8 | 16.454 | 12 | −46.56325 | 0.070 | 0.0352 |
| VASP | r2scan+rvv10 (spin) | 600 | O8 | 16.393 | 9 | −46.56359 | 0.007 | 0.0042 |
| VASP | r2scan+rvv10 | 500 | O8 | 16.393 | 9 | −40.87265 |  | 0.2181 |
| VASP | r2scan+rvv10 (spin) | 500 | O8 | 16.393 | 9 | −46.54343 |  | 0.1065 |
| VASP | r2scan+rvv10 (spin) | 500 | O8 | 16.393 | 9 | −46.54144 |  | 0.0978 |
| VASP | r2scan+rvv10 (spin) | 500 | O16 | 16.393 | 9 | −93.06972 |  | 0.0945 |
| VASP | r2scan+rvv10 (spin) | 500 | O16 | 16.393 | 10 | −93.08538 |  | 0.0902 |
| VASP | r2scan+rvv10 (spin) | 600 | O8 | 16.393 | 26 | −46.56325 | −0.108 | 0.0045 |
| VASP | r2scan+rvv10 (spin) | 500 | O8 | 12.975 | 24 | −45.84319 |  | 0.6848 |
| VASP | r2scan+rvv10 (spin) | 500 | O8 | 12.975 | 24 | −46.15198 |  | 0.6853 |
| VASP | r2scan+rvv10 (spin) | 500 | O16 | 12.975 | 22 | −92.15458 |  | 0.7489 |
| VASP | r2scan+rvv10 (spin) | 500 | Ta4O10 | 11.979 | 13 | −304.36861 |  | 0.1616 |
| VASP | r2scan+rvv10 | 600 | Ta4O10 | 11.812 | 12 | −304.39699 | 0.010 | 0.0257 |
| VASP | r2scan+rvv10 | 600 | Ta4O10 | 11.812 | 37 | −304.39515 | 0.002 | 0.0280 |
| VASP | r2scan+rvv10 (spin) | 500 | Ta8Se8O36 | 14.596 | 5 | −834.00848 |  | 0.1244 |
| VASP | r2scan+rvv10 | 600 | Ta8Se8O36 | 14.238 | 4 | −834.15866 | 0.045 | 0.0191 |
| VASP | r2scan+rvv10 | 600 | Ta8Se8O36 | 14.238 | 14 | −834.16024 | 0.007 | 0.0189 |
| VASP | r2scan+rvv10 (spin) | 500 | Al10O16 | 9.125 | 8 | −240.58110 |  | 0.3450 |
| VASP | r2scan+rvv10 (spin) | 600 | Al10O16 | 9.067 | 8 | −240.60409 | 0.070 | 0.0062 |
| VASP | r2scan+rvv10 | 500 | Al10O16 | 9.067 | 10 | −240.20854 |  | 0.4591 |
| VASP | r2scan+rvv10 (spin) | 500 | Al10O16 | 9.067 | 10 | −240.61187 |  | 0.0062 |
| VASP | r2scan+rvv10 (spin) | 500 | Al10O16 | 9.067 | 10 | −240.59540 |  | 0.0713 |
| VASP | r2scan+rvv10 (spin) | 500 | Al10O16 | 9.067 | 18 | −240.59589 |  | 0.0715 |
| VASP | r2scan+rvv10 (spin) | 600 | Al10O16 | 9.067 | 24 | −240.60616 | 0.078 | 0.0064 |
| VASP | r2scan+rvv10 (spin) | 500 | Al4O6 | 8.514 | 13 | −95.09788 |  | 0.0294 |
| VASP | r2scan+rvv10 | 600 | Al4O6 | 8.441 | 10 | −95.10422 | 0.030 | 0.0027 |
| VASP | r2scan+rvv10 | 600 | Al4O6 | 8.441 | 32 | −95.10554 | 0.064 | 0.0028 |
| VASP | r2scan+rvv10 (spin) | 500 | Al4O6 | 9.364 | 20 | −94.79500 |  | 0.0631 |
| VASP | r2scan+rvv10 | 600 | Al4O6 | 9.300 | 13 | −94.79479 | 0.026 | 0.0050 |
| VASP | r2scan+rvv10 | 600 | Al4O6 | 9.300 | 69 | −94.79680 | 0.010 | 0.0049 |
| VASP | r2scan+rvv10 (spin) | 500 | Al16O24 | 8.998 | 8 | −379.15759 |  | 0.0680 |
| VASP | r2scan+rvv10 | 600 | Al16O24 | 8.921 | 6 | −379.18509 | −0.019 | 0.0153 |
| VASP | r2scan+rvv10 | 600 | Al16O24 | 8.921 | 18 | −379.18873 | 0.033 | 0.0154 |
| VASP | r2scan+rvv10 (spin) | 500 | Al4Se6O24 | 13.082 | 4 | −299.66994 |  | 0.1231 |
| VASP | r2scan+rvv10 | 600 | Al4Se6O24 | 12.846 | 4 | −299.71416 | −0.043 | 0.0108 |
| VASP | r2scan+rvv10 | 600 | Al4Se6O24 | 12.846 | 14 | −299.71656 | −0.052 | 0.0113 |
| VASP | r2scan+rvv10 (spin) | 500 | Ta4Al4O16 | 10.022 | 10 | −400.31047 |  | 0.1751 |
| VASP | r2scan+rvv10 | 600 | Ta4Al4O16 | 9.951 | 8 | −400.33725 | 0.039 | 0.0058 |
| VASP | r2scan+rvv10 | 600 | Ta4Al4O16 | 9.951 | 24 | −400.33935 | 0.050 | 0.0059 |
